# More states and competing phases in DFT: YbUCr2Se6

DFT here is VASP in r²SCAN+rVV10.

Cr5Se6, as DFT relaxed it:
P-31c; a 6.410, b 6.410, c 12.105, α 90.0, β 90.0, γ 120.0
Cr 4f 0.667 0.333 0.490
Cr 2a 0.000 0.000 0.250
Cr 2b 0.000 0.000 0.500
Cr 2c 0.667 0.333 0.750
Se 12i 0.338 0.010 0.879
Cr has 6 Se at 2.57–2.64 Å.

The relaxation of Cr5Se6 on the coarser k-mesh, printed by the script:
step   energy/eV  volume/Å³  force/(eV/Å)  pressure/GPa  cycles
   1  -351.86772    441.273        0.0776        -1.639      21
   2  -351.92477    432.507        0.0774        -0.138      15
   3  -351.93367    430.698        0.0096         0.136      13
   4  -351.93642    430.782        0.0042          0.19      11

VASP's OSZICAR for Cr5Se6, on the final 6×6×3 k-mesh:
       N       E                     dE             d eps       ncg     rms          rms(c)
DAV:   1     0.475697331506E+04    0.47570E+04   -0.97868E+04 11748   0.203E+03
DAV:   2     0.603520839634E+03   -0.41535E+04   -0.39711E+04 16220   0.126E+03
DAV:   3    -0.266228044674E+03   -0.86975E+03   -0.81383E+03 18790   0.758E+02
DAV:   4    -0.414629455182E+03   -0.14840E+03   -0.13754E+03 19117   0.338E+02
DAV:   5    -0.436253406833E+03   -0.21624E+02   -0.19535E+02 18120   0.165E+02
DAV:   6    -0.441904419131E+03   -0.56510E+01   -0.51591E+01 18696   0.484E+01    0.507E+01
DAV:   7    -0.342438186332E+03    0.99466E+02   -0.16958E+02 15728   0.136E+02    0.232E+01
DAV:   8    -0.348317632265E+03   -0.58794E+01   -0.43460E+01 18136   0.427E+01    0.203E+01
DAV:   9    -0.350907768709E+03   -0.25901E+01   -0.82393E+00 16952   0.236E+01    0.151E+01
DAV:  10    -0.351747313585E+03   -0.83954E+00   -0.34465E+00 16728   0.226E+01    0.760E+00
DAV:  11    -0.351901779276E+03   -0.15447E+00   -0.13860E+00 17928   0.816E+00    0.431E+00
DAV:  12    -0.351968404984E+03   -0.66626E-01   -0.37019E-01 16080   0.899E+00    0.156E+00
DAV:  13    -0.351976799738E+03   -0.83948E-02   -0.70969E-02 16976   0.291E+00    0.975E-01
DAV:  14    -0.351979007963E+03   -0.22082E-02   -0.16653E-02 17872   0.103E+00    0.539E-01
DAV:  15    -0.351977798009E+03    0.12100E-02   -0.12339E-02 16992   0.642E-01    0.230E-01
DAV:  16    -0.351977538320E+03    0.25969E-03   -0.40193E-03 16944   0.692E-01    0.918E-02
DAV:  17    -0.351977577252E+03   -0.38932E-04   -0.71836E-04 15992   0.354E-01    0.496E-02
DAV:  18    -0.351977542482E+03    0.34770E-04   -0.10573E-04 11608   0.101E-01    0.302E-02
DAV:  19    -0.351977530358E+03    0.12124E-04   -0.53753E-05 10472   0.683E-02    0.140E-02
DAV:  20    -0.351977528086E+03    0.22720E-05   -0.22879E-05  9632   0.471E-02
   1 F= -.35197753E+03 E0= -.35195738E+03  d E =-.403061E-01  mag=    36.0007

Cr7Se8, as DFT relaxed it:
C2/m; a 12.176, b 7.447, c 8.785, α 90.0, β 133.0, γ 90.0
Cr 2b 0.000 0.500 0.000
Cr 4f 0.250 0.750 0.500
Cr 4h 0.500 0.732 0.500
Cr 4i 0.265 0.500 0.007
Se 4i 0.452 0.500 0.668
Se 4i 0.466 0.000 0.668
Se 8j 0.215 0.743 0.169
Cr has 6 Se at 2.57–2.71 Å.

The relaxation of Cr7Se8 on the coarser k-mesh, printed by the script:
step   energy/eV  volume/Å³  force/(eV/Å)  pressure/GPa  cycles
   1  -240.02019    294.835         0.106        -0.893      22
   2  -240.02774    288.978        0.0849         0.714      14
   3  -240.03937    290.908        0.0369         0.151      14
   4  -240.04466    291.218        0.0139         0.134      11

VASP's OSZICAR for Cr7Se8, on the final 6×6×5 k-mesh:
       N       E                     dE             d eps       ncg     rms          rms(c)
DAV:   1     0.323032008482E+04    0.32303E+04   -0.69496E+04 44904   0.202E+03
DAV:   2     0.365394064064E+03   -0.28649E+04   -0.27449E+04 61144   0.126E+03
DAV:   3    -0.197276925570E+03   -0.56267E+03   -0.52817E+03 70320   0.717E+02
DAV:   4    -0.285804395621E+03   -0.88527E+02   -0.81682E+02 71726   0.324E+02
DAV:   5    -0.298363679749E+03   -0.12559E+02   -0.11423E+02 68792   0.139E+02
DAV:   6    -0.301486013272E+03   -0.31223E+01   -0.28301E+01 69496   0.401E+01    0.414E+01
DAV:   7    -0.233526465451E+03    0.67960E+02   -0.11352E+02 57128   0.133E+02    0.190E+01
DAV:   8    -0.237779933004E+03   -0.42535E+01   -0.29982E+01 67456   0.425E+01    0.168E+01
DAV:   9    -0.239246910204E+03   -0.14670E+01   -0.51616E+00 64304   0.234E+01    0.132E+01
DAV:  10    -0.239941672810E+03   -0.69476E+00   -0.20845E+00 62280   0.210E+01    0.651E+00
DAV:  11    -0.239985823925E+03   -0.44151E-01   -0.85828E-01 65928   0.955E+00    0.397E+00
DAV:  12    -0.240048211319E+03   -0.62387E-01   -0.18417E-01 62904   0.604E+00    0.196E+00
DAV:  13    -0.240058038751E+03   -0.98274E-02   -0.58779E-02 62328   0.387E+00    0.858E-01
DAV:  14    -0.240058320846E+03   -0.28209E-03   -0.14051E-02 69168   0.143E+00    0.487E-01
DAV:  15    -0.240057614635E+03    0.70621E-03   -0.95027E-03 64488   0.733E-01    0.208E-01
DAV:  16    -0.240057640123E+03   -0.25488E-04   -0.21457E-03 65688   0.584E-01    0.929E-02
DAV:  17    -0.240057633148E+03    0.69742E-05   -0.46494E-04 61848   0.292E-01    0.453E-02
DAV:  18    -0.240057598235E+03    0.34914E-04   -0.10012E-04 48304   0.137E-01    0.270E-02
DAV:  19    -0.240057587097E+03    0.11138E-04   -0.49614E-05 45720   0.669E-02    0.109E-02
DAV:  20    -0.240057589637E+03   -0.25403E-05   -0.10678E-05 32808   0.428E-02
   1 F= -.24005759E+03 E0= -.24004468E+03  d E =-.258246E-01  mag=    26.0000

Yb3Se4, as DFT relaxed it:
C2/m; a 13.451, b 4.089, c 7.101, α 90.0, β 101.7, γ 90.0
Yb 2a 0.000 0.000 0.000
Yb 4i 0.743 0.500 0.739
Se 4i 0.633 0.500 0.360
Se 4i 0.876 0.500 0.118
Yb has 6 Se at 2.80–2.91 Å.

The relaxation of Yb3Se4 on the coarser k-mesh, printed by the script:
step   energy/eV  volume/Å³  force/(eV/Å)  pressure/GPa  cycles
   1  -175.28002    190.065        0.0589         0.101       5
   2  -175.27996    190.065        0.0557         0.262      85
   3    -175.266    193.891         0.072        -1.764      42
   4   -175.2804    190.908        0.0184        -0.171      35
   5  -175.27955    191.374        0.0079        -0.453      54
   6  -175.28018    191.223        0.0047        -0.285      34

VASP's OSZICAR for Yb3Se4, on the final 9×5×5 k-mesh:
       N       E                     dE             d eps       ncg     rms          rms(c)
DAV:   1    -0.175310605246E+03   -0.17531E+03   -0.37573E-04 48876   0.142E-01    0.200E-01
DAV:   2    -0.175310800417E+03   -0.19517E-03   -0.21320E-03 44013   0.183E+00    0.564E-01
DAV:   3    -0.175310526822E+03    0.27360E-03   -0.96015E-04 42894   0.125E+00    0.701E-02
DAV:   4    -0.175310572781E+03   -0.45959E-04   -0.11905E-05 35127   0.582E-02    0.439E-02
DAV:   5    -0.175310577311E+03   -0.45302E-05   -0.18007E-06 16404   0.478E-02    0.509E-02
DAV:   6    -0.175310580543E+03   -0.32314E-05   -0.19812E-06 14934   0.836E-02    0.366E-02
DAV:   7    -0.175310582091E+03   -0.15483E-05   -0.90878E-07 15021   0.380E-02
   1 F= -.17531058E+03 E0= -.17528085E+03  d E =-.594652E-01  mag=     1.9898

YbSe2, as DFT relaxed it:
Pmmn (origin choice 1); a 3.946, b 3.969, c 8.566, α 90.0, β 90.0, γ 90.0
Yb 2a 0.500 0.500 0.711
Se 2b 0.500 0.000 0.001
Se 2a 0.000 0.000 0.633
Yb has 9 Se at 2.88–3.18 Å.

The relaxation of YbSe2 on the coarser k-mesh, printed by the script:
step   energy/eV  volume/Å³  force/(eV/Å)  pressure/GPa  cycles
   1  -271.45791    270.673         0.093        -0.493      74
   2  -271.45449    265.295        0.0795         1.123      38
   3  -271.46535    268.338        0.0403        -1.193      35
   4  -271.33677    258.675        0.2847         2.161      35
   5  -271.46052    265.707         0.055         0.709      62
   6  -271.46585    266.771        0.0208         0.645      41
   7  -271.46388    270.273        0.0259        -0.701      42
   8  -271.46806    268.292        0.0066         0.213      34
   9   -271.4678    268.903        0.0046         -0.39      23
  10  -271.46811    268.488        0.0096        -0.552      22
  11  -271.46813    268.309        0.0032         -0.02      23
  12  -271.46815    268.329        0.0027        -0.033      29

VASP's OSZICAR for YbSe2, on the final 9×4×4 k-mesh:
       N       E                     dE             d eps       ncg     rms          rms(c)
DAV:   1     0.235636028657E+04    0.23564E+04   -0.44743E+04 31839   0.847E+03
DAV:   2     0.534924901869E+03   -0.18214E+04   -0.16142E+04 31661   0.217E+03
DAV:   3    -0.104866691852E+03   -0.63979E+03   -0.59283E+03 25648   0.533E+02
DAV:   4    -0.264677178415E+03   -0.15981E+03   -0.15318E+03 28300   0.206E+02
DAV:   5    -0.289873240689E+03   -0.25196E+02   -0.24752E+02 33467   0.895E+01
DAV:   6    -0.297424876254E+03   -0.75516E+01   -0.74408E+01 36464   0.570E+01    0.879E+01
DAV:   7    -0.272496157370E+03    0.24929E+02   -0.22411E+01 29104   0.851E+01    0.894E+01
DAV:   8    -0.271491254169E+03    0.10049E+01   -0.77603E+00 38040   0.448E+01    0.518E+01
DAV:   9    -0.272061712834E+03   -0.57046E+00   -0.41540E+00 31040   0.525E+01    0.377E+01
DAV:  10    -0.271744377256E+03    0.31734E+00   -0.37765E+00 35744   0.343E+01    0.315E+01
DAV:  11    -0.271224808680E+03    0.51957E+00   -0.18365E+00 32200   0.319E+01    0.326E+01
DAV:  12    -0.271334321328E+03   -0.10951E+00   -0.99240E-01 38160   0.832E+00    0.379E+01
DAV:  13    -0.271381411070E+03   -0.47090E-01   -0.18723E-01 37936   0.487E+00    0.385E+01
DAV:  14    -0.271411057414E+03   -0.29646E-01   -0.14057E-01 34056   0.135E+01    0.365E+01
DAV:  15    -0.271428259549E+03   -0.17202E-01   -0.10270E-01 36040   0.745E+00    0.340E+01
DAV:  16    -0.271438437860E+03   -0.10178E-01   -0.70488E-02 38240   0.184E+00    0.334E+01
DAV:  17    -0.271440504732E+03   -0.20669E-02   -0.14013E-02 38096   0.603E-01    0.336E+01
DAV:  18    -0.271440971624E+03   -0.46689E-03   -0.11326E-03 38152   0.462E-01    0.333E+01
DAV:  19    -0.271438620543E+03    0.23511E-02   -0.14156E-03 35992   0.100E+00    0.324E+01
DAV:  20    -0.271438142199E+03    0.47834E-03   -0.76160E-04 36792   0.216E-01    0.323E+01
DAV:  21    -0.271434641247E+03    0.35010E-02   -0.15343E-03 29896   0.218E+00    0.302E+01
DAV:  22    -0.271429818535E+03    0.48227E-02   -0.51510E-03 33680   0.315E+00    0.260E+01
DAV:  23    -0.271431173502E+03   -0.13550E-02   -0.52973E-03 36528   0.184E+00    0.230E+01
DAV:  24    -0.271430766765E+03    0.40674E-03   -0.11746E-03 36936   0.172E+00    0.206E+01
DAV:  25    -0.271431742850E+03   -0.97608E-03   -0.85949E-04 36959   0.176E+00    0.176E+01
DAV:  26    -0.271432700173E+03   -0.95732E-03   -0.79468E-04 37328   0.112E+00    0.154E+01
DAV:  27    -0.271432731330E+03   -0.31158E-04   -0.55205E-04 37592   0.662E-01    0.128E+01
DAV:  28    -0.271432568903E+03    0.16243E-03   -0.46260E-04 37280   0.532E-01    0.121E+01
DAV:  29    -0.271432448455E+03    0.12045E-03   -0.10675E-04 28676   0.406E-01    0.120E+01
DAV:  30    -0.271433117279E+03   -0.66882E-03   -0.30324E-04 31564   0.132E+00    0.927E+00
DAV:  31    -0.271433527976E+03   -0.41070E-03   -0.70283E-04 33287   0.840E-01    0.594E+00
DAV:  32    -0.271433741633E+03   -0.21366E-03   -0.28406E-04 33364   0.524E-01    0.525E+00
DAV:  33    -0.271433839583E+03   -0.97950E-04   -0.25981E-04 29212   0.318E-01    0.468E+00
DAV:  34    -0.271433853147E+03   -0.13564E-04   -0.80857E-05 31733   0.151E-01    0.375E+00
DAV:  35    -0.271433986690E+03   -0.13354E-03   -0.61828E-05 23319   0.412E-01    0.270E+00
DAV:  36    -0.271434029188E+03   -0.42498E-04   -0.73900E-05 31929   0.365E-01    0.185E+00
DAV:  37    -0.271434037420E+03   -0.82325E-05   -0.45540E-05 23884   0.460E-01    0.998E-01
DAV:  38    -0.271434035072E+03    0.23487E-05   -0.54188E-05 28667   0.332E-01    0.591E-01
DAV:  39    -0.271434046079E+03   -0.11008E-04   -0.54403E-05 26797   0.161E-01    0.365E-01
DAV:  40    -0.271434048255E+03   -0.21763E-05   -0.84916E-06 15521   0.694E-02
   1 F= -.27143405E+03 E0= -.27138700E+03  d E =-.941026E-01  mag=     2.5048

Se, as DFT relaxed it:
P21/c; a 15.073, b 14.692, c 8.825, α 90.0, β 93.9, γ 90.0
Se 4e 0.086 0.167 0.184
Se 4e 0.818 0.141 0.970
Se 4e 0.689 0.762 0.357
Se 4e 0.522 0.292 0.843
Se 4e 0.908 0.014 0.357
Se 4e 0.981 0.281 0.122
Se 4e 0.530 0.647 0.593
Se 4e 0.225 0.957 0.231
Se 4e 0.354 0.472 0.651
Se 4e 0.011 0.409 0.278
Se 4e 0.194 0.315 0.508
Se 4e 0.692 0.589 0.951
Se 4e 0.481 0.541 0.769
Se 4e 0.242 0.497 0.234
Se 4e 0.227 0.713 0.114
Se 4e 0.645 0.322 0.012
Se–Se contacts of 2.34–2.36 Å.

The relaxation of Se on the coarser k-mesh, printed by the script:
step   energy/eV  volume/Å³  force/(eV/Å)  pressure/GPa  cycles
   1  -904.63285   2182.851        0.0679        -0.728       7
   2   -904.8302    2139.47        0.0681        -0.622      10
   3  -904.96675   2109.097        0.0613        -0.543       8
   4  -905.07204   2082.211        0.0573        -0.471       8
   5  -905.16259   2056.413        0.0502        -0.395       8
   6  -905.23781   2030.455        0.0432        -0.311       8
   7  -905.29722   2004.257        0.0331        -0.215       8
   8  -905.33668   1977.176         0.023        -0.105       8
   9  -905.35155   1949.725        0.0095         0.019       9

VASP's OSZICAR for Se, on the final 4×3×3 k-mesh:
       N       E                     dE             d eps       ncg     rms          rms(c)
DAV:   1    -0.905333944613E+03   -0.90533E+03   -0.71613E+00  7860   0.605E+00    0.135E+00
DAV:   2    -0.905350510486E+03   -0.16566E-01   -0.23355E-01  8580   0.781E-01    0.920E-01
DAV:   3    -0.905352142654E+03   -0.16322E-02   -0.54827E-02  8955   0.442E-01    0.143E-01
DAV:   4    -0.905351812183E+03    0.33047E-03   -0.91170E-03  7980   0.155E-01    0.927E-02
DAV:   5    -0.905351898966E+03   -0.86783E-04   -0.80981E-04  8835   0.515E-02    0.266E-02
DAV:   6    -0.905351903134E+03   -0.41674E-05   -0.67569E-05  6915   0.143E-02
   1 F= -.90535190E+03 E0= -.90535190E+03  d E =-.294338E-11

YbSe, as DFT relaxed it:
Fm-3m; a 5.781, b 5.781, c 5.781, α 90.0, β 90.0, γ 90.0
Yb 4b 0.500 0.000 0.000
Se 4a 0.000 0.000 0.000
Yb has 6 Se at 2.89 Å.

The relaxation of YbSe on the coarser k-mesh, printed by the script:
step  energy/eV  volume/Å³  force/(eV/Å)  pressure/GPa  cycles
   1  -53.41705     48.985             0        -0.943      11
   2  -53.41864     48.012             0         0.254      21
   3  -53.41887     48.296             0         0.177      13
   4  -53.41468     49.345             0        -1.316      22
   5  -53.41886     48.487             0        -0.269      22
   6  -53.41736     48.487             0        -0.313      12
   7  -53.41518     47.524             0         0.853      21
   8  -53.41742     48.296             0        -0.064      19

VASP's OSZICAR for YbSe, on the final 10×10×10 k-mesh:
       N       E                     dE             d eps       ncg     rms          rms(c)
DAV:   1    -0.534955550360E+02   -0.53496E+02   -0.10914E+00  4576   0.139E+01    0.789E+00
DAV:   2    -0.534379469350E+02    0.57608E-01   -0.10013E+00  4208   0.162E+01    0.231E+00
DAV:   3    -0.534230330355E+02    0.14914E-01   -0.27935E-01  3744   0.768E+00    0.243E+00
DAV:   4    -0.534212148018E+02    0.18182E-02   -0.81184E-02  4336   0.406E+00    0.125E+00
DAV:   5    -0.534193126685E+02    0.19021E-02   -0.24812E-02  4752   0.230E+00    0.351E-01
DAV:   6    -0.534196255716E+02   -0.31290E-03   -0.50233E-04  4688   0.225E-01    0.144E-01
DAV:   7    -0.534194791823E+02    0.14639E-03   -0.69366E-04  5440   0.364E-01    0.665E-02
DAV:   8    -0.534194750110E+02    0.41713E-05   -0.14141E-05  4464   0.340E-02    0.597E-02
DAV:   9    -0.534194753448E+02   -0.33380E-06   -0.11682E-06  3968   0.506E-03
   1 F= -.53419475E+02 E0= -.53417266E+02  d E =-.441951E-02

UCrSe3, as DFT relaxed it:
Pnma; a 7.415, b 9.362, c 6.464, α 90.0, β 90.0, γ 90.0
U 4c 0.119 0.750 0.554
Cr 4a 0.500 0.000 0.500
Se 8d 0.179 0.443 0.335
Se 4c 0.463 0.750 0.359
U has 8 Se at 2.84–3.24 Å; Cr has 6 Se at 2.53–2.67 Å.

The relaxation of UCrSe3 on the coarser k-mesh, printed by the script:
step   energy/eV  volume/Å³  force/(eV/Å)  pressure/GPa  cycles
   1  -580.19702    453.608        0.1647        -1.003      67
   2   -580.2141    444.594        0.1823         0.423      16
   3  -580.25683    446.953         0.055         0.092      24
   4  -580.26039    447.352        0.0178         0.033      20
   5  -580.40315    447.352        0.1084         0.249      84
   6  -580.26036    447.352        0.0189         0.012      52
   7   -580.2197    438.462        0.0233          1.53      22
   8  -580.26046    447.199        0.0096         0.045      23
   9  -580.30232    447.199        0.0928         0.234      70
  10   -580.2688      456.2         0.113        -1.111      21
  11  -580.31395    448.588        0.0131         0.059      23
  12  -580.31452    448.726        0.0053         0.065      14

VASP's OSZICAR for UCrSe3, on the final 5×5×4 k-mesh:
       N       E                     dE             d eps       ncg     rms          rms(c)
DAV:   1     0.267428192524E+04    0.26743E+04   -0.80797E+04 15579   0.166E+03
DAV:   2     0.482063460968E+02   -0.26261E+04   -0.24570E+04 22032   0.838E+02
DAV:   3    -0.576146248619E+03   -0.62435E+03   -0.58199E+03 27756   0.442E+02
DAV:   4    -0.653453607437E+03   -0.77307E+02   -0.71206E+02 27468   0.171E+02
DAV:   5    -0.664083786635E+03   -0.10630E+02   -0.10355E+02 28773   0.638E+01
DAV:   6    -0.666167662603E+03   -0.20839E+01   -0.20552E+01 28620   0.224E+01    0.762E+01
DAV:   7    -0.648546337197E+03    0.17621E+02   -0.26929E+02 25749   0.120E+02    0.729E+01
DAV:   8    -0.578172178479E+03    0.70374E+02   -0.15207E+02 26595   0.187E+02    0.417E+01
DAV:   9    -0.569814889220E+03    0.83573E+01   -0.39786E+01 27855   0.297E+01    0.217E+01
DAV:  10    -0.578805047706E+03   -0.89902E+01   -0.10230E+01 27333   0.290E+01    0.379E+01
DAV:  11    -0.578261010254E+03    0.54404E+00   -0.88844E+00 27585   0.223E+01    0.358E+01
DAV:  12    -0.575355418455E+03    0.29056E+01   -0.24061E+00 28008   0.120E+01    0.209E+01
DAV:  13    -0.576762504386E+03   -0.14071E+01   -0.16501E+00 27441   0.877E+00    0.149E+01
DAV:  14    -0.580075819281E+03   -0.33133E+01   -0.48790E+00 26901   0.142E+01    0.190E+01
DAV:  15    -0.584480718737E+03   -0.44049E+01   -0.52705E+00 28485   0.137E+01    0.325E+01
DAV:  16    -0.584356539725E+03    0.12418E+00   -0.53189E-01 27342   0.416E+00    0.332E+01
DAV:  17    -0.584365996423E+03   -0.94567E-02   -0.66399E-02 29052   0.135E+00    0.334E+01
DAV:  18    -0.582951818194E+03    0.14142E+01   -0.24353E-01 26127   0.371E+00    0.295E+01
DAV:  19    -0.583192188994E+03   -0.24037E+00   -0.43603E-02 27945   0.151E+00    0.302E+01
DAV:  20    -0.582362764141E+03    0.82942E+00   -0.10657E+00 25434   0.472E+00    0.243E+01
DAV:  21    -0.582535453927E+03   -0.17269E+00   -0.42964E-01 28080   0.322E+00    0.231E+01
DAV:  22    -0.582406816407E+03    0.12864E+00   -0.10019E+00 28287   0.487E+00    0.234E+01
DAV:  23    -0.581425201964E+03    0.98161E+00   -0.88003E-01 28017   0.604E+00    0.182E+01
DAV:  24    -0.579648171713E+03    0.17770E+01   -0.48482E+00 26514   0.100E+01    0.760E+00
DAV:  25    -0.580242552593E+03   -0.59438E+00   -0.11107E+00 28584   0.847E+00    0.995E+00
DAV:  26    -0.579858484248E+03    0.38407E+00   -0.64877E-01 28071   0.551E+00    0.699E+00
DAV:  27    -0.579753660447E+03    0.10482E+00   -0.63322E-01 28692   0.384E+00    0.453E+00
DAV:  28    -0.579813533814E+03   -0.59873E-01   -0.11794E-01 28548   0.171E+00    0.389E+00
DAV:  29    -0.579814589894E+03   -0.10561E-02   -0.27180E-01 27144   0.446E+00    0.543E+00
DAV:  30    -0.579719907385E+03    0.94683E-01   -0.26722E-01 27999   0.465E+00    0.745E+00
DAV:  31    -0.579921178701E+03   -0.20127E+00   -0.22501E-01 27621   0.298E+00    0.752E+00
DAV:  32    -0.580144239628E+03   -0.22306E+00   -0.25849E-01 27477   0.389E+00    0.318E+00
DAV:  33    -0.580138956648E+03    0.52830E-02   -0.33542E-01 28170   0.412E+00    0.135E+00
DAV:  34    -0.580165734691E+03   -0.26778E-01   -0.69645E-02 27945   0.179E+00    0.133E+00
DAV:  35    -0.580177690535E+03   -0.11956E-01   -0.12212E-02 28458   0.776E-01    0.138E+00
DAV:  36    -0.580190366394E+03   -0.12676E-01   -0.28093E-02 26928   0.137E+00    0.107E+00
DAV:  37    -0.580201896981E+03   -0.11531E-01   -0.22239E-02 28395   0.107E+00    0.101E+00
DAV:  38    -0.580219595546E+03   -0.17699E-01   -0.14490E-02 27918   0.879E-01    0.118E+00
DAV:  39    -0.580250729159E+03   -0.31134E-01   -0.36433E-02 26001   0.121E+00    0.110E+00
DAV:  40    -0.580266960115E+03   -0.16231E-01   -0.49130E-02 27270   0.190E+00    0.104E+00
DAV:  41    -0.580268319819E+03   -0.13597E-02   -0.13974E-02 28260   0.723E-01    0.117E+00
DAV:  42    -0.580268167723E+03    0.15210E-03   -0.10166E-02 27306   0.608E-01    0.735E-01
DAV:  43    -0.580271725604E+03   -0.35579E-02   -0.35333E-03 28125   0.422E-01    0.473E-01
DAV:  44    -0.580272871911E+03   -0.11463E-02   -0.19716E-03 27504   0.239E-01    0.436E-01
DAV:  45    -0.580274349242E+03   -0.14773E-02   -0.26190E-03 27891   0.302E-01    0.231E-01
DAV:  46    -0.580275149960E+03   -0.80072E-03   -0.85281E-04 27396   0.150E-01    0.204E-01
DAV:  47    -0.580276189742E+03   -0.10398E-02   -0.13622E-03 27792   0.205E-01    0.226E-01
DAV:  48    -0.580276737109E+03   -0.54737E-03   -0.10438E-03 27495   0.201E-01    0.225E-01
DAV:  49    -0.580276852588E+03   -0.11548E-03   -0.16762E-03 27126   0.240E-01    0.127E-01
DAV:  50    -0.580277156390E+03   -0.30380E-03   -0.86285E-04 27441   0.160E-01    0.683E-02
DAV:  51    -0.580277275373E+03   -0.11898E-03   -0.18044E-04 25254   0.940E-02    0.661E-02
DAV:  52    -0.580277341890E+03   -0.66516E-04   -0.75413E-05 20295   0.841E-02    0.551E-02
DAV:  53    -0.580277415840E+03   -0.73950E-04   -0.10753E-04 19611   0.741E-02    0.531E-02
DAV:  54    -0.580277460340E+03   -0.44500E-04   -0.29030E-04 23472   0.863E-02    0.368E-02
DAV:  55    -0.580277504848E+03   -0.44508E-04   -0.16682E-04 20322   0.834E-02    0.294E-02
DAV:  56    -0.580277549111E+03   -0.44263E-04   -0.16487E-04 22707   0.746E-02    0.192E-02
DAV:  57    -0.580277571066E+03   -0.21955E-04   -0.67063E-05 18117   0.524E-02    0.124E-02
DAV:  58    -0.580277575277E+03   -0.42106E-05   -0.22303E-05 15003   0.368E-02
   1 F= -.58027758E+03 E0= -.58024725E+03  d E =-.606540E-01  mag=    23.9999
